# Powder patterns and thermal motion: ZnFeNiI6, polymorph S188

DFT here is VASP in r²SCAN+rVV10.

The nominal charges in ZnFeNiI6 are Zn +2, Fe +2, Ni +2 and I -1.

Conventional cell of polymorph S188 at 300 K, from DFT's static cell and the learned potential's expansion by zero-point and thermal motion together
| Space group | a (Å) | b | c | α (°) | β | γ |
| --- | --- | --- | --- | --- | --- | --- |
| P1 | 4.047 | 7.091 | 20.889 | 96.8 | 90.0 | 90.0 |

Its highest X-ray peaks from 2θ = 3.1° to 70°, simulated for a wavelength of 1.5406 Å and lines 0.12° wide, each given by the reflection that adds the most at its top, and how far the learned potential's own cell would shift that
| h k l | d (Å) | 2θ (°) | Peak's height (highest = 100) | Shift in 2θ (°) |
| --- | --- | --- | --- | --- |
| 0 0 6 | 3.457 | 25.75 | 55 | 0.31 |
| 1 −1 3 | 3.207 | 27.80 | 100 | 0.09 |
| −1 1 3 | 3.058 | 29.18 | 45 | 0.19 |
| 1 1 −4 | 2.989 | 29.86 | 47 | 0.12 |
| 1 1 −7 | 2.333 | 38.56 | 50 | 0.26 |
| 1 −3 1 | 2.042 | 44.34 | 53 | 0.23 |

Mean square displacements in S188 at 300 K, in the learned potential (Å²)
| Fe | Ni | Zn | I |
| --- | --- | --- | --- |
| 0.0186 | 0.0144 | 0.0243 | 0.0178 |

Limits and warnings
Texture, absorption, anomalous scattering and diffuse scattering are left out.
The neutron pattern is the nuclei's alone, with no magnetic lines.
In S188 43% of the rms force at 600 K isn't harmonic, so its values at that temperature and above are rough.
No separate long-range electric term is added to the phonons, so the splitting of longitudinal from transverse optical modes is missing at Γ and rough near it.
Fluorescence from Fe would raise the background at this wavelength (copper Kα₁).
